# Inelastic neutron scattering: SrMnAg2I8, polymorph F3

The nominal charges in SrMnAg2I8 are Sr +2, Mn +4, Ag +1 and I -1.

Inelastic neutron scattering of polymorph F3: peaks of a powder's coherent one-phonon spectrum at 20 K, from the learned potential's phonons, averaged over Q from 2 to 10 1/Å
Polymorph F3's values are those of ordering F3-1 (P1, 48 atoms) alone. It stands for 100% of the weight at 300 K, which is its own and that of any other orderings that weren't calculated and are assigned to it. It is periodic, so disorder among the sites isn't included.
A peak is a bin, 0.31 meV wide, that stands over three combined standard errors above the dip between it and any higher one. The search starts after the first bin that lies wholly above 0.1 THz, and at most the ten highest are listed.
| Energy (meV) | THz | S (fm² per meV and atom) | Standard error of S over ten batches of directions |
| --- | --- | --- | --- |
| 3.0 | 0.71 | 0.4768 | ±0.0090 |
| 3.6 | 0.86 | 0.4434 | ±0.0060 |
| 8.2 | 1.99 | 0.1762 | ±0.0022 |
| 8.9 | 2.14 | 0.1661 | ±0.0028 |
| 11.6 | 2.82 | 0.1014 | ±0.0014 |
| 12.9 | 3.12 | 0.1102 | ±0.0012 |
| 13.8 | 3.34 | 0.1003 | ±0.0014 |
| 15.1 | 3.64 | 0.0773 | ±0.0009 |
| 16.3 | 3.94 | 0.0637 | ±0.0013 |
| 17.9 | 4.32 | 0.0390 | ±0.0012 |

Limits and warnings
The bars cover the sampling alone. Incoherent scattering, absorption, scattering by several phonons and the modes' widths are left out, as is which Q and E an instrument can reach.
In F3 45% of the rms force at 300 K isn't harmonic, so its values at that temperature and above are rough.
No separate long-range electric term is added to the phonons, so the splitting of longitudinal from transverse optical modes is missing at Γ and rough near it.
The potential has no spins, and magnetic scattering is left out.

Wall time and hardware
The phonons, the pair distributions and the neutron spectra together, in the learned potential, for F3 (48 atoms in the cell): 25 s on one H100 and 20 CPU cores, both shared with up to five other calculations.
